# A pull to the peak of the stress for S2: HfMo3F22

Its self-consistent runs, the preliminary ones and those for corrections included. Energies and band edges depend on the cutoff and k-points, and different programs and functionals share no zero. A gap that is reported also takes in k-points off these meshes
| Program | Functional | Cutoff (eV) | Cell | Å³/atom | k-points | Energy (eV) | Band edges on its mesh (eV) | Pressure (GPa) | Largest force (eV/Å) |
| --- | --- | --- | --- | --- | --- | --- | --- | --- | --- |
| Our DFT code | r2scan+rvv10 | 500 | Hf2Mo6F44 | 13.597 | 10 | −96894.46709 | 0.4279 4.5937 | −0.000 | 0.0020 |
| Our DFT code | r2scan+rvv10 | 500 | Hf2Mo6F44 | 13.597 | 31 | −96894.46713 | 0.4293 4.5937 | 0.000 | 0.0019 |
| Our DFT code | r2scan+rvv10 | 500 | Hf2Mo6F44 | 13.656 | 14 | −96894.46018 | 0.3819 4.5377 | −0.056 | 0.0012 |
| Our DFT code | r2scan+rvv10 | 500 | Hf2Mo6F44 | 13.793 | 14 | −96894.45652 | 0.2596 4.4354 | −0.201 | 0.0016 |
| Our DFT code | r2scan+rvv10 | 500 | Hf2Mo6F44 | 13.793 | 14 | −96894.45636 | 0.2660 4.4328 | −0.200 | 0.0019 |
| Our DFT code | r2scan+rvv10 | 500 | Hf2Mo6F44 | 13.655 | 14 | −96894.45652 | 0.3773 4.5409 | −0.053 | 0.0029 |
| Our DFT code | r2scan+rvv10 | 500 | Hf2Mo6F44 | 13.655 | 14 | −96894.45712 | 0.3858 4.5384 | −0.058 | 0.0011 |
| Our DFT code | r2scan+rvv10 | 500 | Hf2Mo6F44 | 13.655 | 14 | −96894.45810 | 0.3810 4.5383 | −0.049 | 0.0006 |
| Our DFT code | r2scan+rvv10 | 500 | Hf2Mo6F44 | 13.695 | 14 | −96894.46056 | 0.3468 4.5084 | −0.099 | 0.0006 |
| Our DFT code | r2scan+rvv10 | 500 | Hf2Mo6F44 | 13.985 | 14 | −96894.37725 | 0.1179 4.2615 | −0.279 | 0.0024 |
| Our DFT code | r2scan+rvv10 | 500 | Hf2Mo6F44 | 14.014 | 14 | −96894.37749 | 0.0938 4.2415 | −0.307 | 0.0005 |
| Our DFT code | r2scan+rvv10 | 500 | Hf2Mo6F44 | 14.431 | 14 | −96894.17542 | −0.2083 3.9095 | −0.378 | 0.0017 |
| Our DFT code | r2scan+rvv10 | 500 | Hf2Mo6F44 | 14.497 | 14 | −96894.17646 | −0.2640 3.8681 | −0.435 | 0.0017 |
| Our DFT code | r2scan+rvv10 | 500 | Hf2Mo6F44 | 14.977 | 14 | −96893.95376 | −0.5970 3.5415 | −0.248 | 0.0006 |
| Our DFT code | r2scan+rvv10 | 500 | Hf2Mo6F44 | 15.078 | 14 | −96893.95666 | −0.6744 3.4833 | −0.321 | 0.0016 |
| Our DFT code | r2scan+rvv10 | 500 | Hf2Mo6F44 | 15.091 | 14 | −96893.95688 | −0.6849 3.4761 | −0.330 | 0.0012 |
| Our DFT code | r2scan+rvv10 | 500 | Hf2Mo6F44 | 15.096 | 14 | −96893.95707 | −0.6883 3.4744 | −0.333 | 0.0019 |
| Our DFT code | r2scan+rvv10 | 500 | Hf2Mo6F44 | 15.091 | 14 | −96893.95708 | −0.6843 3.4777 | −0.328 | 0.0012 |
| Our DFT code | r2scan+rvv10 | 500 | Hf2Mo6F44 | 14.256 | 14 | −96894.28506 | −0.0896 4.0506 | −0.395 | 0.0005 |
| Our DFT code | r2scan+rvv10 | 500 | Hf2Mo6F44 | 14.738 | 14 | −96894.05923 | −0.4308 3.6938 | −0.436 | 0.0013 |
| Our DFT code | r2scan+rvv10 | 500 | Hf2Mo6F44 | 14.765 | 14 | −96894.05956 | −0.4535 3.6773 | −0.456 | 0.0007 |
| Our DFT code | r2scan+rvv10 | 500 | Hf2Mo6F44 | 14.631 | 14 | −96894.11848 | −0.3598 3.7716 | −0.450 | 0.0004 |
| Our DFT code | r2scan+rvv10 | 500 | Hf2Mo6F44 | 14.899 | 14 | −96894.00264 | −0.5490 3.5919 | −0.369 | 0.0004 |
| Our DFT code | r2scan+rvv10 | 500 | Hf2Mo6F44 | 14.929 | 14 | −96894.00314 | −0.5724 3.5750 | −0.390 | 0.0021 |
| Our DFT code | r2scan+rvv10 | 500 | Hf2Mo6F44 | 14.937 | 14 | −96894.00354 | −0.5798 3.5706 | −0.396 | 0.0016 |
| Our DFT code | r2scan+rvv10 | 500 | Hf2Mo6F44 | 14.932 | 14 | −96894.00360 | −0.5762 3.5743 | −0.390 | 0.0010 |
